# Phonons of S12 in DFT: Be6Si2SeCl24

Calculated with VASP (r²SCAN+rVV10) and phonopy.

## The displacements

| Run | Atom | Displacement (Å) | Energy above the undisplaced cell (meV) | Restoring force over displacement (eV/Å²) | Electronic steps |
| --- | --- | --- | --- | --- | --- |
| 1 | Be 1 | 0.0200 0.0000 0.0000 | 1.75 | 8.582 | 11 |
| 2 | Be 1 | −0.0069 0.0188 −0.0000 | 1.85 | 9.401 | 11 |
| 3 | Be 1 | −0.0061 0.0055 0.0182 | 1.72 | 8.856 | 11 |
| 4 | Be 3 | 0.0200 0.0000 0.0000 | 1.67 | 8.699 | 11 |
| 5 | Be 3 | −0.0069 0.0188 −0.0000 | 1.98 | 9.763 | 11 |
| 6 | Be 3 | −0.0061 0.0055 0.0182 | 1.69 | 8.296 | 11 |
| 7 | Be 5 | 0.0200 0.0000 0.0000 | 1.62 | 8.153 | 11 |
| 8 | Be 5 | −0.0069 0.0188 −0.0000 | 1.81 | 9.217 | 11 |
| 9 | Be 5 | −0.0061 0.0055 0.0182 | 1.68 | 8.637 | 11 |
| 10 | Be 7 | 0.0200 0.0000 0.0000 | 1.78 | 8.982 | 11 |
| 11 | Be 7 | −0.0069 0.0188 −0.0000 | 1.95 | 10.042 | 11 |
| 12 | Be 7 | −0.0061 0.0055 0.0182 | 1.64 | 8.246 | 11 |
| 13 | Be 9 | 0.0200 0.0000 0.0000 | 1.62 | 8.146 | 11 |
| 14 | Be 9 | −0.0069 0.0188 −0.0000 | 1.87 | 9.071 | 11 |
| 15 | Be 9 | −0.0061 0.0055 0.0182 | 1.75 | 8.822 | 11 |
| 16 | Be 11 | 0.0200 0.0000 0.0000 | 1.70 | 8.536 | 11 |
| 17 | Be 11 | −0.0069 0.0188 −0.0000 | 1.84 | 9.563 | 11 |
| 18 | Be 11 | −0.0061 0.0055 0.0182 | 1.63 | 8.133 | 11 |
| 19 | Si 13 | 0.0200 0.0000 0.0000 | 5.22 | 26.543 | 11 |
| 20 | Si 13 | −0.0069 0.0188 −0.0000 | 5.27 | 26.328 | 11 |
| 21 | Si 13 | −0.0061 0.0055 0.0182 | 4.99 | 24.773 | 11 |
| 22 | Si 15 | 0.0200 0.0000 0.0000 | 4.91 | 25.325 | 11 |
| 23 | Si 15 | −0.0069 0.0188 −0.0000 | 5.26 | 26.668 | 11 |
| 24 | Si 15 | −0.0061 0.0055 0.0182 | 5.13 | 25.208 | 11 |
| 25 | Cl 17 | 0.0200 0.0000 0.0000 | 1.94 | 10.253 | 11 |
| 26 | Cl 17 | −0.0069 0.0188 −0.0000 | 0.75 | 4.243 | 11 |
| 27 | Cl 17 | −0.0061 0.0055 0.0182 | 0.61 | 3.266 | 11 |
| 28 | Cl 19 | 0.0200 0.0000 0.0000 | 0.86 | 3.782 | 11 |
| 29 | Cl 19 | −0.0069 0.0188 −0.0000 | 1.70 | 9.206 | 11 |
| 30 | Cl 19 | −0.0061 0.0055 0.0182 | 2.13 | 11.293 | 11 |
| 31 | Cl 21 | 0.0200 0.0000 0.0000 | 0.62 | 3.829 | 11 |
| 32 | Cl 21 | −0.0069 0.0188 −0.0000 | 0.85 | 4.592 | 11 |
| 33 | Cl 21 | −0.0061 0.0055 0.0182 | 0.81 | 4.432 | 11 |
| 34 | Cl 23 | 0.0200 0.0000 0.0000 | 2.07 | 9.716 | 11 |
| 35 | Cl 23 | −0.0069 0.0188 −0.0000 | 0.91 | 4.215 | 11 |
| 36 | Cl 23 | −0.0061 0.0055 0.0182 | 0.60 | 3.139 | 11 |
| 37 | Cl 25 | 0.0200 0.0000 0.0000 | 0.45 | 2.302 | 11 |
| 38 | Cl 25 | −0.0069 0.0188 −0.0000 | 1.43 | 6.593 | 11 |
| 39 | Cl 25 | −0.0061 0.0055 0.0182 | 1.09 | 5.911 | 11 |
| 40 | Cl 27 | 0.0200 0.0000 0.0000 | 0.41 | 2.098 | 11 |
| 41 | Cl 27 | −0.0069 0.0188 −0.0000 | 0.49 | 2.933 | 11 |
| 42 | Cl 27 | −0.0061 0.0055 0.0182 | 3.20 | 17.380 | 11 |
| 43 | Cl 29 | 0.0200 0.0000 0.0000 | 2.26 | 10.230 | 11 |
| 44 | Cl 29 | −0.0069 0.0188 −0.0000 | 0.55 | 2.769 | 11 |
| 45 | Cl 29 | −0.0061 0.0055 0.0182 | 0.69 | 2.395 | 11 |
| 46 | Cl 31 | 0.0200 0.0000 0.0000 | 0.68 | 3.982 | 11 |
| 47 | Cl 31 | −0.0069 0.0188 −0.0000 | 1.94 | 8.750 | 11 |
| 48 | Cl 31 | −0.0061 0.0055 0.0182 | 2.11 | 9.684 | 11 |
| 49 | Cl 33 | 0.0200 0.0000 0.0000 | 1.79 | 10.038 | 11 |
| 50 | Cl 33 | −0.0069 0.0188 −0.0000 | 0.90 | 4.392 | 11 |
| 51 | Cl 33 | −0.0061 0.0055 0.0182 | 0.71 | 3.315 | 11 |
| 52 | Cl 35 | 0.0200 0.0000 0.0000 | 0.87 | 3.701 | 11 |
| 53 | Cl 35 | −0.0069 0.0188 −0.0000 | 1.65 | 9.347 | 11 |
| 54 | Cl 35 | −0.0061 0.0055 0.0182 | 1.80 | 10.132 | 11 |
| 55 | Cl 37 | 0.0200 0.0000 0.0000 | 0.94 | 5.326 | 11 |
| 56 | Cl 37 | −0.0069 0.0188 −0.0000 | 1.21 | 6.396 | 11 |
| 57 | Cl 37 | −0.0061 0.0055 0.0182 | 1.41 | 6.026 | 11 |
| 58 | Cl 39 | 0.0200 0.0000 0.0000 | 1.94 | 9.090 | 11 |
| 59 | Cl 39 | −0.0069 0.0188 −0.0000 | 1.14 | 4.570 | 11 |
| 60 | Cl 39 | −0.0061 0.0055 0.0182 | 0.66 | 3.112 | 11 |
| 61 | Cl 41 | 0.0200 0.0000 0.0000 | 0.93 | 5.803 | 11 |
| 62 | Cl 41 | −0.0069 0.0188 −0.0000 | 3.93 | 17.882 | 11 |
| 63 | Cl 41 | −0.0061 0.0055 0.0182 | 1.36 | 6.007 | 11 |
| 64 | Cl 43 | 0.0200 0.0000 0.0000 | 0.46 | 2.005 | 11 |
| 65 | Cl 43 | −0.0069 0.0188 −0.0000 | 0.50 | 2.877 | 11 |
| 66 | Cl 43 | −0.0061 0.0055 0.0182 | 3.44 | 18.814 | 11 |
| 67 | Cl 45 | 0.0200 0.0000 0.0000 | 3.73 | 17.394 | 11 |
| 68 | Cl 45 | −0.0069 0.0188 −0.0000 | 0.63 | 3.049 | 11 |
| 69 | Cl 45 | −0.0061 0.0055 0.0182 | 0.46 | 1.999 | 11 |
| 70 | Cl 47 | 0.0200 0.0000 0.0000 | 0.62 | 3.692 | 11 |
| 71 | Cl 47 | −0.0069 0.0188 −0.0000 | 1.79 | 8.504 | 11 |
| 72 | Cl 47 | −0.0061 0.0055 0.0182 | 2.27 | 10.445 | 11 |
| 73 | Cl 49 | 0.0200 0.0000 0.0000 | 1.78 | 9.751 | 11 |
| 74 | Cl 49 | −0.0069 0.0188 −0.0000 | 0.73 | 4.538 | 11 |
| 75 | Cl 49 | −0.0061 0.0055 0.0182 | 0.68 | 3.306 | 11 |
| 76 | Cl 51 | 0.0200 0.0000 0.0000 | 0.97 | 4.161 | 11 |
| 77 | Cl 51 | −0.0069 0.0188 −0.0000 | 1.89 | 10.538 | 11 |
| 78 | Cl 51 | −0.0061 0.0055 0.0182 | 1.81 | 10.353 | 11 |
| 79 | Cl 53 | 0.0200 0.0000 0.0000 | 0.99 | 5.922 | 11 |
| 80 | Cl 53 | −0.0069 0.0188 −0.0000 | 1.31 | 6.517 | 11 |
| 81 | Cl 53 | −0.0061 0.0055 0.0182 | 0.92 | 4.891 | 11 |
| 82 | Cl 55 | 0.0200 0.0000 0.0000 | 2.05 | 9.601 | 11 |
| 83 | Cl 55 | −0.0069 0.0188 −0.0000 | 0.88 | 4.372 | 11 |
| 84 | Cl 55 | −0.0061 0.0055 0.0182 | 0.65 | 3.294 | 11 |
| 85 | Cl 57 | 0.0200 0.0000 0.0000 | 1.12 | 6.077 | 11 |
| 86 | Cl 57 | −0.0069 0.0188 −0.0000 | 3.85 | 17.999 | 11 |
| 87 | Cl 57 | −0.0061 0.0055 0.0182 | 1.41 | 6.508 | 11 |
| 88 | Cl 59 | 0.0200 0.0000 0.0000 | 0.59 | 2.027 | 11 |
| 89 | Cl 59 | −0.0069 0.0188 −0.0000 | 0.92 | 5.308 | 11 |
| 90 | Cl 59 | −0.0061 0.0055 0.0182 | 1.19 | 7.350 | 11 |
| 91 | Cl 61 | 0.0200 0.0000 0.0000 | 3.54 | 16.142 | 11 |
| 92 | Cl 61 | −0.0069 0.0188 −0.0000 | 0.41 | 2.940 | 11 |
| 93 | Cl 61 | −0.0061 0.0055 0.0182 | 0.47 | 2.044 | 11 |
| 94 | Cl 63 | 0.0200 0.0000 0.0000 | 0.78 | 4.271 | 11 |
| 95 | Cl 63 | −0.0069 0.0188 −0.0000 | 2.01 | 9.607 | 11 |
| 96 | Cl 63 | −0.0061 0.0055 0.0182 | 2.24 | 10.060 | 11 |
| 97 | Se 65 | 0.0200 0.0000 0.0000 | 3.14 | 15.389 | 11 |
| 98 | Se 65 | −0.0069 0.0188 −0.0000 | 2.97 | 13.915 | 11 |
| 99 | Se 65 | −0.0061 0.0055 0.0182 | 3.06 | 13.875 | 11 |
| 100 | Be 1 | −0.0200 −0.0000 −0.0000 | 1.77 | 9.045 | 11 |
| 101 | Be 1 | 0.0069 −0.0188 0.0000 | 2.04 | 10.063 | 11 |
| 102 | Be 1 | 0.0061 −0.0055 −0.0182 | 1.71 | 8.307 | 11 |
| 103 | Be 3 | −0.0200 −0.0000 −0.0000 | 1.70 | 8.180 | 11 |
| 104 | Be 3 | 0.0069 −0.0188 0.0000 | 1.81 | 9.198 | 11 |
| 105 | Be 3 | 0.0061 −0.0055 −0.0182 | 1.73 | 8.825 | 11 |
| 106 | Be 5 | −0.0200 −0.0000 −0.0000 | 1.74 | 8.663 | 11 |
| 107 | Be 5 | 0.0069 −0.0188 0.0000 | 1.98 | 9.781 | 11 |
| 108 | Be 5 | 0.0061 −0.0055 −0.0182 | 1.67 | 8.124 | 11 |
| 109 | Be 7 | −0.0200 −0.0000 −0.0000 | 1.72 | 8.516 | 11 |
| 110 | Be 7 | 0.0069 −0.0188 0.0000 | 1.93 | 9.381 | 11 |
| 111 | Be 7 | 0.0061 −0.0055 −0.0182 | 1.76 | 8.786 | 11 |
| 112 | Be 9 | −0.0200 −0.0000 −0.0000 | 1.73 | 8.618 | 11 |
| 113 | Be 9 | 0.0069 −0.0188 0.0000 | 1.87 | 9.664 | 11 |
| 114 | Be 9 | 0.0061 −0.0055 −0.0182 | 1.66 | 8.255 | 11 |
| 115 | Be 11 | −0.0200 −0.0000 −0.0000 | 1.62 | 8.082 | 11 |
| 116 | Be 11 | 0.0069 −0.0188 0.0000 | 1.86 | 8.974 | 11 |
| 117 | Be 11 | 0.0061 −0.0055 −0.0182 | 1.73 | 8.689 | 11 |
| 118 | Si 13 | −0.0200 −0.0000 −0.0000 | 5.08 | 24.984 | 11 |
| 119 | Si 13 | 0.0069 −0.0188 0.0000 | 4.92 | 24.598 | 11 |
| 120 | Si 13 | 0.0061 −0.0055 −0.0182 | 5.16 | 26.007 | 11 |
| 121 | Si 15 | −0.0200 −0.0000 −0.0000 | 4.95 | 23.991 | 11 |
| 122 | Si 15 | 0.0069 −0.0188 0.0000 | 5.07 | 24.969 | 11 |
| 123 | Si 15 | 0.0061 −0.0055 −0.0182 | 5.24 | 26.646 | 11 |
| 124 | Cl 17 | −0.0200 −0.0000 −0.0000 | 2.04 | 9.645 | 11 |
| 125 | Cl 17 | 0.0069 −0.0188 0.0000 | 0.94 | 4.212 | 11 |
| 126 | Cl 17 | 0.0061 −0.0055 −0.0182 | 0.71 | 3.365 | 11 |
| 127 | Cl 19 | −0.0200 −0.0000 −0.0000 | 0.64 | 3.710 | 11 |
| 128 | Cl 19 | 0.0069 −0.0188 0.0000 | 1.84 | 8.539 | 11 |
| 129 | Cl 19 | 0.0061 −0.0055 −0.0182 | 2.24 | 10.582 | 11 |
| 130 | Cl 21 | −0.0200 −0.0000 −0.0000 | 0.89 | 3.720 | 11 |
| 131 | Cl 21 | 0.0069 −0.0188 0.0000 | 0.96 | 4.465 | 11 |
| 132 | Cl 21 | 0.0061 −0.0055 −0.0182 | 0.99 | 4.543 | 11 |
| 133 | Cl 23 | −0.0200 −0.0000 −0.0000 | 1.90 | 10.179 | 11 |
| 134 | Cl 23 | 0.0069 −0.0188 0.0000 | 0.78 | 4.269 | 11 |
| 135 | Cl 23 | 0.0061 −0.0055 −0.0182 | 0.65 | 3.150 | 11 |
| 136 | Cl 25 | −0.0200 −0.0000 −0.0000 | 0.46 | 2.197 | 11 |
| 137 | Cl 25 | 0.0069 −0.0188 0.0000 | 1.29 | 6.967 | 11 |
| 138 | Cl 25 | 0.0061 −0.0055 −0.0182 | 1.31 | 6.077 | 11 |
| 139 | Cl 27 | −0.0200 −0.0000 −0.0000 | 0.43 | 2.104 | 11 |
| 140 | Cl 27 | 0.0069 −0.0188 0.0000 | 0.69 | 2.958 | 11 |
| 141 | Cl 27 | 0.0061 −0.0055 −0.0182 | 3.49 | 16.017 | 11 |
| 142 | Cl 29 | −0.0200 −0.0000 −0.0000 | 2.03 | 11.222 | 11 |
| 143 | Cl 29 | 0.0069 −0.0188 0.0000 | 0.55 | 2.741 | 11 |
| 144 | Cl 29 | 0.0061 −0.0055 −0.0182 | 0.26 | 2.365 | 11 |
| 145 | Cl 31 | −0.0200 −0.0000 −0.0000 | 0.90 | 3.897 | 11 |
| 146 | Cl 31 | 0.0069 −0.0188 0.0000 | 1.68 | 9.350 | 11 |
| 147 | Cl 31 | 0.0061 −0.0055 −0.0182 | 1.88 | 10.295 | 11 |
| 148 | Cl 33 | −0.0200 −0.0000 −0.0000 | 2.12 | 9.513 | 11 |
| 149 | Cl 33 | 0.0069 −0.0188 0.0000 | 0.84 | 4.325 | 11 |
| 150 | Cl 33 | 0.0061 −0.0055 −0.0182 | 0.62 | 3.306 | 11 |
| 151 | Cl 35 | −0.0200 −0.0000 −0.0000 | 0.62 | 3.797 | 11 |
| 152 | Cl 35 | 0.0069 −0.0188 0.0000 | 1.97 | 8.744 | 11 |
| 153 | Cl 35 | 0.0061 −0.0055 −0.0182 | 2.13 | 9.547 | 11 |
| 154 | Cl 37 | −0.0200 −0.0000 −0.0000 | 1.19 | 5.311 | 11 |
| 155 | Cl 37 | 0.0069 −0.0188 0.0000 | 1.33 | 6.315 | 11 |
| 156 | Cl 37 | 0.0061 −0.0055 −0.0182 | 1.03 | 6.144 | 11 |
| 157 | Cl 39 | −0.0200 −0.0000 −0.0000 | 1.80 | 9.563 | 11 |
| 158 | Cl 39 | 0.0069 −0.0188 0.0000 | 0.71 | 4.674 | 11 |
| 159 | Cl 39 | 0.0061 −0.0055 −0.0182 | 0.59 | 3.197 | 11 |
| 160 | Cl 41 | −0.0200 −0.0000 −0.0000 | 1.37 | 5.673 | 11 |
| 161 | Cl 41 | 0.0069 −0.0188 0.0000 | 3.56 | 19.605 | 11 |
| 162 | Cl 41 | 0.0061 −0.0055 −0.0182 | 1.08 | 6.160 | 11 |
| 163 | Cl 43 | −0.0200 −0.0000 −0.0000 | 0.35 | 2.065 | 11 |
| 164 | Cl 43 | 0.0069 −0.0188 0.0000 | 0.65 | 2.868 | 11 |
| 165 | Cl 43 | 0.0061 −0.0055 −0.0182 | 3.77 | 17.253 | 11 |
| 166 | Cl 45 | −0.0200 −0.0000 −0.0000 | 3.54 | 19.029 | 11 |
| 167 | Cl 45 | 0.0069 −0.0188 0.0000 | 0.61 | 3.147 | 11 |
| 168 | Cl 45 | 0.0061 −0.0055 −0.0182 | 0.37 | 2.139 | 11 |
| 169 | Cl 47 | −0.0200 −0.0000 −0.0000 | 0.83 | 3.637 | 11 |
| 170 | Cl 47 | 0.0069 −0.0188 0.0000 | 1.74 | 9.145 | 11 |
| 171 | Cl 47 | 0.0061 −0.0055 −0.0182 | 2.00 | 10.951 | 11 |
| 172 | Cl 49 | −0.0200 −0.0000 −0.0000 | 2.00 | 9.153 | 11 |
| 173 | Cl 49 | 0.0069 −0.0188 0.0000 | 1.06 | 4.393 | 11 |
| 174 | Cl 49 | 0.0061 −0.0055 −0.0182 | 0.64 | 3.232 | 11 |
| 175 | Cl 51 | −0.0200 −0.0000 −0.0000 | 0.71 | 4.225 | 11 |
| 176 | Cl 51 | 0.0069 −0.0188 0.0000 | 2.18 | 9.871 | 11 |
| 177 | Cl 51 | 0.0061 −0.0055 −0.0182 | 2.19 | 9.713 | 11 |
| 178 | Cl 53 | −0.0200 −0.0000 −0.0000 | 1.35 | 5.806 | 11 |
| 179 | Cl 53 | 0.0069 −0.0188 0.0000 | 1.28 | 6.414 | 11 |
| 180 | Cl 53 | 0.0061 −0.0055 −0.0182 | 1.05 | 4.971 | 11 |
| 181 | Cl 55 | −0.0200 −0.0000 −0.0000 | 1.88 | 10.096 | 11 |
| 182 | Cl 55 | 0.0069 −0.0188 0.0000 | 0.87 | 4.408 | 11 |
| 183 | Cl 55 | 0.0061 −0.0055 −0.0182 | 0.68 | 3.326 | 11 |
| 184 | Cl 57 | −0.0200 −0.0000 −0.0000 | 1.31 | 6.054 | 11 |
| 185 | Cl 57 | 0.0069 −0.0188 0.0000 | 3.68 | 19.677 | 11 |
| 186 | Cl 57 | 0.0061 −0.0055 −0.0182 | 1.21 | 6.577 | 11 |
| 187 | Cl 59 | −0.0200 −0.0000 −0.0000 | 0.23 | 2.085 | 11 |
| 188 | Cl 59 | 0.0069 −0.0188 0.0000 | 1.17 | 5.165 | 11 |
| 189 | Cl 59 | 0.0061 −0.0055 −0.0182 | 1.65 | 6.897 | 11 |
| 190 | Cl 61 | −0.0200 −0.0000 −0.0000 | 3.20 | 17.577 | 11 |
| 191 | Cl 61 | 0.0069 −0.0188 0.0000 | 0.77 | 2.932 | 11 |
| 192 | Cl 61 | 0.0061 −0.0055 −0.0182 | 0.34 | 2.013 | 11 |
| 193 | Cl 63 | −0.0200 −0.0000 −0.0000 | 0.91 | 4.199 | 11 |
| 194 | Cl 63 | 0.0069 −0.0188 0.0000 | 1.96 | 10.279 | 11 |
| 195 | Cl 63 | 0.0061 −0.0055 −0.0182 | 1.92 | 10.745 | 11 |
| 196 | Se 65 | −0.0200 −0.0000 −0.0000 | 2.85 | 14.541 | 11 |
| 197 | Se 65 | 0.0069 −0.0188 0.0000 | 2.59 | 13.883 | 11 |
| 198 | Se 65 | 0.0061 −0.0055 −0.0182 | 2.49 | 13.909 | 11 |

## The run that the report quotes

```
DAV:   5    -0.484321246808E+03    0.36816E-03   -0.27026E-03   608   0.104E-01    0.173E-01
DAV:   6    -0.484321116182E+03    0.13063E-03   -0.41597E-04   624   0.495E-02    0.694E-02
DAV:   7    -0.484321020543E+03    0.95638E-04   -0.19179E-04   672   0.437E-02    0.294E-02
DAV:   8    -0.484321005746E+03    0.14798E-04   -0.18537E-04   624   0.288E-02    0.242E-02
DAV:   9    -0.484320998414E+03    0.73315E-05   -0.36486E-05   672   0.140E-02    0.150E-02
DAV:  10    -0.484320992494E+03    0.59200E-05   -0.60435E-06   536   0.753E-03    0.905E-03
DAV:  11    -0.484320990787E+03    0.17074E-05   -0.50918E-06   456   0.598E-03
   1 F= -.48432099E+03 E0= -.48432099E+03  d E =-.345011E-25
```

```
  FREE ENERGIE OF THE ION-ELECTRON SYSTEM (eV)
  ---------------------------------------------------
  free  energy   TOTEN  =      -484.32099079 eV

  energy  without entropy=     -484.32099079  energy(sigma->0) =     -484.32099079
 POSITION                                       TOTAL-FORCE (eV/Angst)
 -----------------------------------------------------------------------------------
      3.10263     11.15441      0.70254        -0.003004      0.002072     -0.003617
     -3.05586     11.14778      0.69763        -0.000453      0.002569      0.004018
      6.45180      7.00718      6.39848         0.002508      0.001259      0.001207
      0.29331      7.00055      6.39357         0.003271     -0.001789      0.000422
      5.31795      8.47964      4.57310        -0.002649      0.003994      0.000504
     -0.84054      8.47300      4.56818         0.002695      0.003265      0.001116
      2.49486      4.27361     10.21601        -0.001934      0.001162     -0.002684
     -3.66363      4.26698     10.21109         0.000780      0.001593      0.003991
      7.58010      5.59569      8.26152         0.002445      0.000621      0.002676
      1.42161      5.58905      8.25661         0.002870     -0.002760     -0.000628
      4.18076      9.85437      2.67411         0.000308     -0.002226      0.001277
     -1.97773      9.84774      2.66919        -0.000232      0.004754      0.000777
      4.30809      2.79781      4.26894        -0.529475     -0.004883     -0.002483
     -1.87040      2.79115      4.26401         0.019790     -0.002731      0.000857
     -3.75962     11.46670      8.27370         0.008459      0.003800     -0.003486
      2.39887     11.47333      8.27861         0.003788      0.000992      0.001897
     -2.60257     14.48519     11.36033         0.005202      0.005990      0.002882
      3.55593     14.49183     11.36524         0.003072      0.006506      0.000493
      6.34194      6.73175      4.40347        -0.002608      0.001949      0.001314
      0.18345      6.72511      4.39856        -0.005694      0.003664      0.001797
      6.95234      4.38698      1.30417         0.004393      0.002631      0.005058
      0.79384      4.38035      1.29925         0.007447      0.006487      0.005395
      4.34616      4.39437     11.02646        -0.004032     -0.005372      0.002569
     -1.81233      4.38773     11.02155        -0.005800     -0.005148      0.000302
      7.06402      7.67898      1.21688         0.000911     -0.005661      0.006440
      0.90553      7.67235      1.21196         0.000289     -0.004749      0.007059
      4.16154      2.22662      2.32844         0.035336      0.012022      0.030350
     10.32003      2.23326      2.33336        -0.001749      0.006007      0.011611
      3.69449      5.91585      0.95328        -0.009491     -0.003295     -0.013922
      9.85298      5.92248      0.95820        -0.009195     -0.003379     -0.014159
      3.11093     11.58375      2.69032         0.004781     -0.004257     -0.001980
     -3.04756     11.57712      2.68540         0.006196     -0.007462     -0.005762
      3.42639      8.37703      3.84050         0.011535      0.003642     -0.000719
     -2.73210      8.37039      3.83558         0.008823      0.001367      0.000002
      2.47442      3.84895      8.22513        -0.006686      0.008451      0.008133
      8.63291      3.85558      8.23004        -0.006538      0.006774      0.003896
      5.30279     13.07112      5.43715         0.001866      0.003634     -0.008331
     -0.85570     13.06448      5.43224         0.092047      0.089084     -0.081901
      6.03638     10.03452      3.48188        -0.004523     -0.013256      0.000156
     -0.12211     10.02788      3.47697        -0.005464     -0.014654     -0.000319
      3.34788      4.57492      4.49897         0.103682     -0.124828     -0.015919
      9.50637      4.58155      4.50388         0.006629     -0.009238     -0.000910
     -3.76611     10.97617      6.31672        -0.003234      0.003686      0.014219
      2.39238     10.98280      6.32163        -0.002528      0.003480      0.011846
      6.24075      2.97181      4.76535         0.304236      0.020594      0.069431
      0.08226      2.96518      4.76043        -0.016830     -0.005780     -0.007156
      5.43805      8.76255      6.57342         0.006018     -0.002091     -0.006314
     -0.72044      8.75591      6.56851         0.005246     -0.001082     -0.006024
      5.71080      5.45577      7.48171         0.006500      0.009233     -0.003077
     -0.44770      5.44914      7.47679         0.006184      0.011431     -0.001806
      4.15731      9.43715      0.68807        -0.006848      0.007958      0.008889
     -2.00118      9.43052      0.68316        -0.006478      0.006089      0.006595
     -4.67746     10.00369      9.34156         0.008311      0.002307      0.006501
      1.48103     10.01032      9.34647         0.009789      0.004104      0.004936
     -3.96624      7.06276      7.10295        -0.006483     -0.003203     -0.000446
      2.19225      7.06940      7.10787        -0.006479     -0.001870      0.000187
     -4.73107     13.21477      8.54285         0.003964     -0.009122     -0.001484
      1.42742     13.22141      8.54777         0.004831     -0.008774     -0.002130
      4.70293      7.74635      9.87347        -0.009425      0.004484      0.010929
     -1.45556      7.73971      9.86856        -0.008973      0.003375      0.009635
      4.31490     11.63825      8.93266        -0.012699      0.004644     -0.009501
     -1.84359     11.63161      8.92775        -0.014170      0.004174     -0.008965
      7.61007      6.00519     10.24237         0.002839     -0.001907     -0.010084
      1.45158      5.99856     10.23745         0.002858     -0.000969     -0.007953
      1.74991      5.84271      0.01680        -0.004443     -0.011487     -0.012635
      7.90840      5.84935      0.02172        -0.001782     -0.007875     -0.014973
 -----------------------------------------------------------------------------------
    total drift:                                0.005694      0.005051     -0.000480
```

## Frequencies at the wave vectors that the supercell holds, in THz

(0.500, 0.500, 0.500): 0.92 0.97 1.02 1.08 1.10 1.18 1.24 1.32 1.37 1.43 1.47 1.48 1.52 1.56 1.63 1.70 1.75 1.80 1.83 1.93 1.96 2.02 2.11 2.16 2.20 2.29 2.33 2.43 3.00 3.10 3.22 3.29 3.44 3.53 4.08 4.12 4.26 4.28 4.31 4.39 4.48 4.50 4.62 4.65 4.72 5.15 5.34 5.39 5.52 5.72 5.76 5.82 5.90 6.38 6.41 6.44 6.52 6.57 6.60 6.63 6.64 7.73 7.75 8.31 8.66 9.12 9.16 9.80 9.82 10.06 10.09 10.96 11.59 12.39 12.42 12.56 12.65 12.71 12.75 13.05 13.14 15.48 15.52 17.47 17.59 17.75 17.82 17.88 17.99 18.06 18.08 18.35 18.55 18.68 18.84 19.21 19.29 20.89 20.98
